# Excerpts of the DFT runs: KRb3Ca6Au2F18

Calculated with VASP (r²SCAN+rVV10).

The nominal charges in KRb3Ca6Au2F18 are K +1, Rb +1, Ca +2, Au +1 and F -1.

VASP, the last line of OSZICAR for every state that had DFT:
polymorph F1, state F1-1, 60 atoms: 1 F= -.75557131E+03 E0= -.75557131E+03  d E =-.578182E-17
    E0 / atoms = -755.57131 / 60 = -12.59286 eV
polymorph F1, state F1-10, 60 atoms: 1 F= -.75551801E+03 E0= -.75551801E+03  d E =-.930499E-22
    E0 / atoms = -755.51801 / 60 = -12.59197 eV
polymorph F1, state F1-15, 60 atoms: 1 F= -.75547889E+03 E0= -.75547889E+03  d E =-.626175E-32
    E0 / atoms = -755.47889 / 60 = -12.59131 eV
polymorph S5, state S5, 60 atoms: 1 F= -.75547809E+03 E0= -.75547809E+03  d E =-.386934E-13
    E0 / atoms = -755.47809 / 60 = -12.59130 eV
polymorph S20, state S20, 60 atoms: 1 F= -.75547713E+03 E0= -.75547713E+03  d E =-.190107E-64
    E0 / atoms = -755.47713 / 60 = -12.59129 eV
polymorph S23, state S23, 60 atoms: 1 F= -.75544830E+03 E0= -.75544830E+03  d E =-.181612E-68
    E0 / atoms = -755.44830 / 60 = -12.59080 eV
polymorph F1, state F1-26, 60 atoms: 1 F= -.75542419E+03 E0= -.75542419E+03  d E =-.549762E-17
    E0 / atoms = -755.42419 / 60 = -12.59040 eV
polymorph S23, state F2-1, 30 atoms: 1 F= -.37767078E+03 E0= -.37767078E+03  d E =-.666124E-46
    E0 / atoms = -377.67078 / 30 = -12.58903 eV
polymorph F3, state F3-1, 60 atoms: 1 F= -.75528886E+03 E0= -.75528886E+03  d E =-.115084E-38
    E0 / atoms = -755.28886 / 60 = -12.58815 eV
polymorph S23, state F2-3, 60 atoms: 1 F= -.75526222E+03 E0= -.75526222E+03  d E =-.281499E-23
    E0 / atoms = -755.26222 / 60 = -12.58770 eV
polymorph S23, state F2-6, 60 atoms: 1 F= -.75522576E+03 E0= -.75522576E+03  d E =-.289530E-24
    E0 / atoms = -755.22576 / 60 = -12.58710 eV
polymorph F3-16, state F3-16, 60 atoms: 1 F= -.75518876E+03 E0= -.75518876E+03  d E =-.160953E-63
    E0 / atoms = -755.18876 / 60 = -12.58648 eV
polymorph S86, state S86, 60 atoms: 1 F= -.75517859E+03 E0= -.75517859E+03  d E =-.273719E-81
    E0 / atoms = -755.17859 / 60 = -12.58631 eV
polymorph S106, state S106, 60 atoms: 1 F= -.75517769E+03 E0= -.75517769E+03  d E =-.146038E-19
    E0 / atoms = -755.17769 / 60 = -12.58629 eV
polymorph S23, state F2-12, 60 atoms: 1 F= -.75515511E+03 E0= -.75515511E+03  d E =-.829418E-31
    E0 / atoms = -755.15511 / 60 = -12.58592 eV
polymorph F3, state F3-11, 60 atoms: 1 F= -.75513792E+03 E0= -.75513792E+03  d E =-.116790E-23
    E0 / atoms = -755.13792 / 60 = -12.58563 eV
polymorph F3, state F3-66, 60 atoms: 1 F= -.75507212E+03 E0= -.75507212E+03  d E =-.275531E-84
    E0 / atoms = -755.07212 / 60 = -12.58454 eV
polymorph F3, state F3-172, 60 atoms: 1 F= -.75498940E+03 E0= -.75498940E+03  d E =-.650360E-19
    E0 / atoms = -754.98940 / 60 = -12.58316 eV
polymorph S578, state S569, 60 atoms: 1 F= -.75428189E+03 E0= -.75428189E+03  d E =-.543290E-71
    E0 / atoms = -754.28189 / 60 = -12.57136 eV
polymorph S578, state S578, 60 atoms: 1 F= -.75427159E+03 E0= -.75427159E+03  d E =-.342834E-28
    E0 / atoms = -754.27159 / 60 = -12.57119 eV
polymorph S578, state F4-1, 60 atoms: 1 F= -.75397322E+03 E0= -.75397322E+03  d E =-.285036E-55
    E0 / atoms = -753.97322 / 60 = -12.56622 eV
polymorph S578, state F4-7, 60 atoms: 1 F= -.75392897E+03 E0= -.75392897E+03  d E =-.298231E-71
    E0 / atoms = -753.92897 / 60 = -12.56548 eV
polymorph S1015, state S1015, 60 atoms: 1 F= -.75392202E+03 E0= -.75392202E+03  d E =-.110237E-31
    E0 / atoms = -753.92202 / 60 = -12.56537 eV
polymorph S578, state F4-41, 60 atoms: 1 F= -.75352443E+03 E0= -.75352443E+03  d E =-.242386E-15
    E0 / atoms = -753.52443 / 60 = -12.55874 eV
polymorph S578, state F4-171, 60 atoms: 1 F= -.75334515E+03 E0= -.75334515E+03  d E =-.783697E-17
    E0 / atoms = -753.34515 / 60 = -12.55575 eV
polymorph S1829, state S1829, 30 atoms: 1 F= -.37661967E+03 E0= -.37661967E+03  d E =-.333883E-32
    E0 / atoms = -376.61967 / 30 = -12.55399 eV
polymorph F1, state F1-SQS, 60 atoms: 1 F= -.75292521E+03 E0= -.75292521E+03  d E =-.651487E-29
    E0 / atoms = -752.92521 / 60 = -12.54875 eV
The same for the competing phases that are in no reaction up to 1200 K:
AuF3 (a lone molecule), 4 atoms: 1 F= -.59902248E+02 E0= -.59902248E+02  d E =-.180068E-14
    E0 / atoms = -59.90225 / 4 = -14.97556 eV

VASP's OSZICAR for state F1-1:
       N       E                     dE             d eps       ncg     rms          rms(c)
DAV:   1    -0.755799009443E+03   -0.75580E+03   -0.13668E+01  7736   0.158E+01    0.226E+01
DAV:   2    -0.755603530949E+03    0.19548E+00   -0.18723E+00  8388   0.845E+00    0.156E+01
DAV:   3    -0.755605733919E+03   -0.22030E-02   -0.88452E-01  9760   0.361E+00    0.464E+00
DAV:   4    -0.755574494709E+03    0.31239E-01   -0.32580E-01  9824   0.260E+00    0.435E+00
DAV:   5    -0.755572126435E+03    0.23683E-02   -0.36559E-02 10352   0.980E-01    0.777E-01
DAV:   6    -0.755571930744E+03    0.19569E-03   -0.16862E-02 10424   0.485E-01    0.113E+00
DAV:   7    -0.755571914468E+03    0.16276E-04   -0.36814E-03 10400   0.239E-01    0.100E+00
DAV:   8    -0.755571832177E+03    0.82291E-04   -0.13894E-03 10384   0.129E-01    0.101E+00
DAV:   9    -0.755571250288E+03    0.58189E-03   -0.88885E-04  8992   0.236E-01    0.483E-01
DAV:  10    -0.755571299112E+03   -0.48824E-04   -0.70057E-04 10176   0.977E-02    0.223E-01
DAV:  11    -0.755571309710E+03   -0.10598E-04   -0.78799E-05  5608   0.439E-02
   1 F= -.75557131E+03 E0= -.75557131E+03  d E =-.578182E-17

VASP's OUTCAR for state F1-1, positions and forces, with the atoms in the order F F F F F F F F F F F F F F F F F F F F F F F F F F F F F F F F F F F F K K Ca Ca Ca Ca Ca Ca Ca Ca Ca Ca Ca Ca Rb Rb Rb Rb Rb Rb Au Au Au Au:
 POSITION                                       TOTAL-FORCE (eV/Angst)
 -----------------------------------------------------------------------------------
     -3.33222    -21.72931     -8.35960        -0.001061      0.001206     -0.000813
     -3.07294    -21.74551     -3.90297        -0.014438     -0.000401      0.010577
      0.13213    -18.28493     -7.55658         0.001233      0.001223     -0.000794
      0.06854    -14.10508     -4.45621         0.001570      0.003954     -0.005053
     -1.75203    -14.99747     -2.31196         0.002220      0.002254      0.002795
     -3.39715    -18.48884     -4.63090         0.000745     -0.008814      0.000690
     -1.69807    -12.07969     -5.90604         0.000560     -0.001251     -0.002563
      0.21623    -14.19533     -9.95241        -0.007651      0.010399     -0.008653
     -1.75855    -17.71367     -2.24030        -0.000036     -0.005125     -0.002444
      0.10229    -18.79897    -11.02919         0.003495      0.001766     -0.002109
     -1.64969    -16.26937     -7.32186         0.000160      0.001380     -0.005560
     -0.09912    -16.49081     -0.46525         0.001690     -0.000001      0.001721
     -1.63928    -16.66836    -10.08403         0.001266      0.000752     -0.001750
     -0.02031    -12.31362     -0.67675         0.004535     -0.011196      0.006664
     -2.88744    -19.99175     -1.11674         0.004754      0.002574     -0.010005
     -1.68532    -16.32180     -4.66132         0.003737     -0.003175     -0.007371
     -1.55311    -20.42834     -6.10388         0.000166     -0.005357      0.002307
      0.08602    -14.31633     -7.26994         0.000022      0.004175     -0.005376
     -0.17280    -10.54965     -8.26739         0.014438     -0.000401     -0.010577
      0.08647    -10.53345     -3.81076         0.001061      0.001206      0.000813
      0.15141     -7.29298     -7.53946        -0.000745     -0.008814     -0.000690
     -3.33177     -3.12047     -4.90042        -0.000022      0.004175      0.005376
     -3.46198     -2.99946     -2.21795         0.007651      0.010399      0.008653
     -3.37788     -7.08907     -4.61378        -0.001233      0.001223      0.000794
     -1.54767     -0.88383     -6.26431        -0.000560     -0.001251      0.002563
     -1.49372     -3.80161     -9.85840        -0.002220      0.002254     -0.002795
     -1.60647     -5.47249     -2.08632        -0.001266      0.000752      0.001750
     -3.34804     -7.60311     -1.14116        -0.003495      0.001766      0.002109
     -1.56042     -5.12594     -7.50904        -0.003737     -0.003175      0.007371
     -3.14662     -5.29494    -11.70510        -0.001690     -0.000001     -0.001721
     -1.48719     -6.51781     -9.93006         0.000036     -0.005125      0.002444
     -3.22543     -1.11776    -11.49361        -0.004535     -0.011196     -0.006664
     -0.35830     -8.79589    -11.05362        -0.004754      0.002574      0.010005
     -1.59605     -5.07351     -4.84850        -0.000160      0.001380      0.005560
     -1.69263     -9.23248     -6.06648        -0.000166     -0.005357     -0.002307
     -3.31429     -2.90921     -7.71415        -0.001570      0.003954      0.005053
     -1.27887    -20.02450     -3.09279        -0.002598      0.006294     -0.004604
     -1.96688     -8.82863     -9.07757         0.002598      0.006294      0.004604
     -1.64294    -17.88765    -12.16435         0.002852      0.003142     -0.003155
      0.02427    -16.28180     -2.98118         0.002977      0.001517     -0.002526
      0.12225    -16.16249     -8.73208         0.001285      0.001682      0.000730
     -1.68765    -14.39034     -5.87186        -0.000378     -0.004750      0.008374
     -3.31593    -21.87177     -6.18772        -0.001672     -0.001039     -0.008282
     -1.63817    -18.13473     -5.99575         0.000839     -0.001215      0.003753
     -1.60281     -6.69179     -0.00601        -0.002852      0.003142      0.003155
     -3.36799     -4.96663     -3.43828        -0.001285      0.001682     -0.000730
     -3.27002     -5.08594     -9.18917        -0.002977      0.001517      0.002526
     -1.55809     -3.19448     -6.29849         0.000378     -0.004750     -0.008374
      0.07018    -10.67591     -5.98264         0.001672     -0.001039      0.008282
     -1.60757     -6.93886     -6.17461        -0.000839     -0.001215     -0.003753
     -1.71672    -12.43036     -2.91194         0.000716     -0.001240     -0.003480
     -1.55387    -14.33121    -11.96598         0.003724      0.002655      0.000543
     -1.61316    -19.82548     -9.18563         0.001387     -0.001054      0.001426
     -1.52902     -1.23450     -9.25842        -0.000716     -0.001240      0.003480
     -1.69188     -3.13535     -0.20438        -0.003724      0.002655     -0.000543
     -1.63258     -8.62962     -2.98473        -0.001387     -0.001054     -0.001426
     -3.20579    -21.77524     -0.26621         0.001193      0.008591     -0.000713
      0.02150    -12.33234     -9.20266         0.003710     -0.008948      0.002007
     -3.26725     -1.13648     -2.96770        -0.003710     -0.008948     -0.002007
     -0.03995    -10.57937    -11.90415        -0.001193      0.008591      0.000713
 -----------------------------------------------------------------------------------
    total drift:                                0.000002     -0.014965     -0.000001
